# Thermal conductivity of the lattice: Rb3Sb5Br28, polymorph S2

The nominal charges in Rb3Sb5Br28 are Rb +1, Sb +5 and Br -1.

Thermal conductivity of the lattice of polymorph S2, from three-phonon and isotope scattering in the learned potential (phono3py, relaxation times, with the terms between branches)
| T (K) | Mean over directions (W/(m K)) | Share from coherence between branches |
| --- | --- | --- |
| 100 | 0.192 | 45% |
| 200 | 0.170 | 65% |
| 300 | 0.163 | 74% |
| 600 | 0.159 | 86% |
| 900 | 0.162 | 91% |

At 300 K, in W/(m K)
| Mean | Error bar | Along a | Along b | Along c | Mean with 30 nm grains |
| --- | --- | --- | --- | --- | --- |
| 0.163 | ±0.020 | 0.168 | 0.173 | 0.153 | 0.157 |

Sources of the error bar of S2, added in quadrature
| Source | Arithmetic | Change (W/(m K)) |
| --- | --- | --- |
| Mesh, carried on to an endless one | (0.163 − 0.156)/(∛(150/60) − 1) | 0.020 |
| Range of the constants | 0.157 − 0.156 | 0.001 |

Diffusivity κ/C and effusivity √(κC) of S2, from the mean conductivity and the harmonic heat capacity
| T (K) | κ (W/(m K)) | C (MJ/(m³ K)) | Diffusivity (mm²/s) | Effusivity (W √s/(m² K)) |
| --- | --- | --- | --- | --- |
| 100 | 0.192 | 0.960 | 0.200 | 430 |
| 300 | 0.163 | 1.16 | 0.140 | 440 |
| 600 | 0.159 | 1.19 | 0.134 | 440 |

The modes of S2 at 300 K, with medians weighted by the heat carried as particles
| Median frequency (THz) | Speed (km/s) | Lifetime (ps) | Mean free path (nm) |
| --- | --- | --- | --- |
| 0.4 | 0.79 | 3.9 | 3.3 |

Anharmonicity of S2
| T (K) | Width ÷ frequency, capped at 100%, mean by heat capacity | Heat capacity in overdamped modes | Anharmonic share of the rms force |
| --- | --- | --- | --- |
| 100 | 3.2% | 0.0% | 21% |
| 300 | 8.6% | 0.0% | 40% |
| 600 | 16.8% | 0.0% | 56% |

Limits and warnings
The bar is the mean's alone, and covers the mesh and the range of the third-order constants, but those constants weren't tested against DFT for S2. It doesn't cover the harmonic supercell's size, four-phonon scattering, the shift of frequencies with temperature or defects, which may matter more.
The formula for the coherence counts beating within one layer, chain or molecular unit as flow, even where no force joins that unit to the next. So it can overstate the conductivity across weak bonds, and with it the mean, which the bar doesn't cover.
In S2 the modes' widths at 300 K average 9% of their frequencies, counting none as over 100%, and modes wider than their frequency hold 0.0% of the heat capacity. The theory takes the widths to be small, so the value is far rougher than its bar.
In S2 40% of the rms force at 300 K isn't harmonic, so its values at that temperature and above are rough.
No separate long-range electric term is added to the phonons, so the splitting of longitudinal from transverse optical modes is missing at Γ and rough near it.
The values are for a perfect crystal, and assume that the phase survives at each temperature.

Wall time and hardware
The test of anharmonicity, the third-order constants and phono3py's three runs, in the learned potential, for S2 (36 atoms in the cell): 879 s on one H100 and 20 CPU cores, both shared with up to five other calculations.




